# A search for the easiest hydrolysis for S3: Na4Li4In5Cu5P6

Its self-consistent runs, the preliminary ones and those for corrections included. Energies and band edges depend on the cutoff and k-points, and different programs and functionals share no zero
| Program | Functional | Cutoff (eV) | Cell | Å³/atom | k-points | Energy (eV) | Pressure (GPa) | Largest force (eV/Å) |
| --- | --- | --- | --- | --- | --- | --- | --- | --- |
| VASP | r2scan+rvv10 (spin) | 500 | Cu4In2 | 14.629 | 8 | −87.20751 |  | 0.0000 |
| VASP | r2scan+rvv10 | 600 | Cu4In2 | 14.437 | 10 | −87.00006 | −0.162 | 0.0000 |
| VASP | r2scan+rvv10 (spin) | 500 | Cu4In2 | 14.437 | 20 | −86.89046 |  | 0.0000 |
| VASP | r2scan+rvv10 | 500 | Cu4In2 | 14.437 | 20 | −86.89046 |  | 0.0000 |
| VASP | r2scan+rvv10 | 600 | Cu4In2 | 14.437 | 29 | −86.88613 | −0.114 | 0.0000 |
| VASP | r2scan+rvv10 (spin) | 500 | In1P1 | 25.702 | 10 | −31.77505 |  | 0.0000 |
| VASP | r2scan+rvv10 | 600 | In1P1 | 25.498 | 10 | −31.77584 | −0.016 | 0.0000 |
| VASP | r2scan+rvv10 | 600 | In1P1 | 25.498 | 20 | −31.80353 | −0.022 | 0.0000 |
| VASP | r2scan+rvv10 (spin) | 500 | Na1Cu2P2 | 14.869 | 12 | −43.94650 |  | 0.0308 |
| VASP | r2scan+rvv10 | 600 | Na1Cu2P2 | 14.674 | 21 | −44.04420 | 0.034 | 0.0238 |
| VASP | r2scan+rvv10 (spin) | 500 | Na1Cu2P2 | 14.674 | 48 | −44.00788 |  | 0.0547 |
| VASP | r2scan+rvv10 | 500 | Na1Cu2P2 | 14.674 | 48 | −44.00788 |  | 0.0544 |
| VASP | r2scan+rvv10 | 600 | Na1Cu2P2 | 14.674 | 66 | −44.00413 | 0.060 | 0.0382 |
| VASP | r2scan+rvv10 (spin) | 500 | In2Li6P4 | 18.041 | 6 | −112.70128 |  | 0.0139 |
| VASP | r2scan+rvv10 | 600 | In2Li6P4 | 17.920 | 5 | −112.56325 | 0.021 | 0.0025 |
| VASP | r2scan+rvv10 | 600 | In2Li6P4 | 17.920 | 18 | −112.73897 | −0.184 | 0.0499 |
| VASP | r2scan+rvv10 (spin) | 500 | Na8Li4In4P8 | 20.996 | 6 | −217.02266 |  | 0.0739 |
| VASP | r2scan+rvv10 | 600 | Na8Li4In4P8 | 20.670 | 5 | −216.82774 | −0.002 | 0.0104 |
| VASP | r2scan+rvv10 | 600 | Na8Li4In4P8 | 20.670 | 14 | −217.11975 | −0.033 | 0.0659 |
| VASP | r2scan+rvv10 | 600 | O1H2 | 650.000 | 1 | −15.06425 | −0.002 | 0.0013 |
| VASP | r2scan+rvv10 | 600 | O1H2 | 650.000 | 1 | −15.06427 | −0.002 | 0.0012 |
| VASP | r2scan+rvv10 | 600 | P1H3 | 487.500 | 1 | −18.97137 | −0.002 | 0.0010 |
| VASP | r2scan+rvv10 | 600 | P1H3 | 487.500 | 1 | −18.97138 | −0.002 | 0.0010 |
| VASP | r2scan+rvv10 (spin) | 500 | Li6P2O8 | 9.560 | 12 | −130.10770 |  | 0.0732 |
| VASP | r2scan+rvv10 | 600 | Li6P2O8 | 9.485 | 10 | −130.15363 | 0.030 | 0.0209 |
| VASP | r2scan+rvv10 | 600 | Li6P2O8 | 9.485 | 36 | −130.15378 | 0.026 | 0.0209 |
